# A pull to the peak of the stress for F1-1: Na3Hg2HN6O19

Its self-consistent runs, the preliminary ones and those for corrections included. Energies and band edges depend on the cutoff and k-points, and different programs and functionals share no zero. A gap that is reported also takes in k-points off these meshes
| Program | Functional | Cutoff (eV) | Cell | Å³/atom | k-points | Energy (eV) | Band edges on its mesh (eV) | Pressure (GPa) | Largest force (eV/Å) |
| --- | --- | --- | --- | --- | --- | --- | --- | --- | --- |
| Our DFT code | r2scan+rvv10 | 500 | Na6Hg4N12H2O38 | 12.105 | 8 | −90413.03467 | 2.9877 5.9978 | −0.001 | 0.0061 |
| Our DFT code | r2scan+rvv10 | 500 | Na6Hg4N12H2O38 | 12.105 | 22 | −90413.03474 | 2.9932 5.9978 | −0.001 | 0.0061 |
| Our DFT code | r2scan+rvv10 | 500 | Na6Hg4N12H2O38 | 12.158 | 10 | −90413.02957 | 2.9392 5.9445 | −0.098 | 0.0013 |
| Our DFT code | r2scan+rvv10 | 500 | Na6Hg4N12H2O38 | 12.293 | 10 | −90413.01782 | 2.8349 5.8197 | −0.385 | 0.0011 |
| Our DFT code | r2scan+rvv10 | 500 | Na6Hg4N12H2O38 | 12.266 | 10 | −90413.01834 | 2.8569 5.8376 | −0.345 | 0.0018 |
| Our DFT code | r2scan+rvv10 | 500 | Na6Hg4N12H2O38 | 12.157 | 10 | −90413.02084 | 2.9448 5.9370 | −0.122 | 0.0030 |
| Our DFT code | r2scan+rvv10 | 500 | Na6Hg4N12H2O38 | 12.145 | 10 | −90413.02975 | 2.9485 5.9587 | −0.064 | 0.0018 |
| Our DFT code | r2scan+rvv10 | 500 | Na6Hg4N12H2O38 | 12.256 | 10 | −90412.97004 | 2.8410 5.8482 | −0.222 | 0.0018 |
| Our DFT code | r2scan+rvv10 | 500 | Na6Hg4N12H2O38 | 12.255 | 10 | −90412.97012 | 2.8409 5.8493 | −0.221 | 0.0022 |
| Our DFT code | r2scan+rvv10 | 500 | Na6Hg4N12H2O38 | 12.384 | 10 | −90412.80463 | 2.7242 5.7098 | −0.417 | 0.0023 |
| Our DFT code | r2scan+rvv10 | 500 | Na6Hg4N12H2O38 | 12.374 | 10 | −90412.80471 | 2.7317 5.7181 | −0.398 | 0.0017 |
| Our DFT code | r2scan+rvv10 | 500 | Na6Hg4N12H2O38 | 12.471 | 10 | −90412.55421 | 2.6734 5.5857 | −0.596 | 0.0023 |
| Our DFT code | r2scan+rvv10 | 500 | Na6Hg4N12H2O38 | 12.445 | 10 | −90412.55920 | 2.6993 5.6009 | −0.546 | 0.0018 |
| Our DFT code | r2scan+rvv10 | 500 | Na6Hg4N12H2O38 | 12.415 | 10 | −90412.56027 | 2.7242 5.6184 | −0.486 | 0.0016 |
| Our DFT code | r2scan+rvv10 | 500 | Na6Hg4N12H2O38 | 12.433 | 10 | −90412.30653 | 2.6956 5.5046 | −0.408 | 0.0022 |
| Our DFT code | r2scan+rvv10 | 500 | Na6Hg4N12H2O38 | 12.505 | 10 | −90412.30972 | 2.6426 5.4400 | −0.547 | 0.0016 |
| Our DFT code | r2scan+rvv10 | 500 | Na6Hg4N12H2O38 | 12.503 | 10 | −90412.30992 | 2.6445 5.4420 | −0.536 | 0.0017 |
| Our DFT code | r2scan+rvv10 | 500 | Na6Hg4N12H2O38 | 12.569 | 10 | −90411.99244 | 2.6047 5.3610 | −0.496 | 0.0027 |
| Our DFT code | r2scan+rvv10 | 500 | Na6Hg4N12H2O38 | 12.670 | 10 | −90412.00401 | 2.5272 5.2730 | −0.723 | 0.0020 |
| Our DFT code | r2scan+rvv10 | 500 | Na6Hg4N12H2O38 | 12.656 | 10 | −90412.00441 | 2.5370 5.2840 | −0.699 | 0.0028 |
| Our DFT code | r2scan+rvv10 | 500 | Na6Hg4N12H2O38 | 12.793 | 10 | −90411.78899 | 2.5921 5.1732 | −0.887 | 0.1333 |
| Our DFT code | r2scan+rvv10 | 500 | Na6Hg4N12H2O38 | 12.793 | 10 | −90411.79218 | 2.5841 5.1883 | −0.874 | 0.0019 |
| Our DFT code | r2scan+rvv10 | 500 | Na6Hg4N12H2O38 | 12.690 | 10 | −90411.81440 | 2.6608 5.2515 | −0.683 | 0.0020 |
| Our DFT code | r2scan+rvv10 | 500 | Na6Hg4N12H2O38 | 12.667 | 10 | −90411.81593 | 2.6777 5.2737 | −0.654 | 0.0025 |
| Our DFT code | r2scan+rvv10 | 500 | Na6Hg4N12H2O38 | 12.661 | 10 | −90411.81598 | 2.6822 5.2789 | −0.645 | 0.0024 |
| Our DFT code | r2scan+rvv10 | 500 | Na6Hg4N12H2O38 | 12.582 | 10 | −90412.16626 | 2.5848 5.3590 | −0.625 | 0.0020 |
| Our DFT code | r2scan+rvv10 | 500 | Na6Hg4N12H2O38 | 12.662 | 10 | −90411.95427 | 2.6908 5.2755 |  | 0.0774 |
| Our DFT code | r2scan+rvv10 | 500 | Na6Hg4N12H2O38 | 12.662 | 10 | −90411.95541 | 2.6868 5.2803 | −0.724 | 0.0019 |
| Our DFT code | r2scan+rvv10 | 500 | Na6Hg4N12H2O38 | 12.599 | 10 | −90411.96226 | 2.7331 5.3229 | −0.602 | 0.0009 |
| Our DFT code | r2scan+rvv10 | 500 | Na6Hg4N12H2O38 | 12.586 | 10 | −90411.96256 | 2.7431 5.3356 | −0.583 | 0.0021 |
| Our DFT code | r2scan+rvv10 | 500 | Na6Hg4N12H2O38 | 12.619 | 10 | −90412.08750 | 2.5586 5.3206 | −0.665 | 0.0021 |
| Our DFT code | r2scan+rvv10 | 500 | Na6Hg4N12H2O38 | 12.622 | 10 | −90411.91086 | 2.5722 5.3143 | −0.554 | 0.0022 |
| Our DFT code | r2scan+rvv10 | 500 | Na6Hg4N12H2O38 | 12.701 | 10 | −90411.91730 | 2.5135 5.2421 | −0.745 | 0.0017 |
| Our DFT code | r2scan+rvv10 | 500 | Na6Hg4N12H2O38 | 12.695 | 10 | −90411.91743 | 2.5174 5.2479 | −0.730 | 0.0013 |
